# Carrier masses: Li4Fe2SnBr14, polymorph S72

The nominal charges in Li4Fe2SnBr14 are Li +1, Fe +3, Sn +4 and Br -1.

Band edges (VASP, r²SCAN+U without spin–orbit coupling; interpolated by BoltzTraP2)
| State | Share that it stands for at 300 K | k-points | Valence top (eV) | Conduction bottom (eV) | Gap (eV) | Fit's miss at held-out points (meV) |
| --- | --- | --- | --- | --- | --- | --- |
| S72 | 1.00 | 76 | −0.068 | 1.729 | 1.796 | 7.3 |

Spins
U − J is 2.2 eV on Fe d, as fixed by matching HSE06's moment in this compound. The moments were started parallel, as in the lowest of the calculated orders that fit this cell, though those were compared in another arrangement of the atoms, and the cell ended with 10.0 μB. That state is kept at every temperature. That parts the two spins' edges by 46 meV for holes and 572 meV for electrons. Once heat disorders the moments both spins would count alike, which can double a band's effective density of states and add up to (k/e) ln 2 to the size of its Seebeck coefficient.

Effective masses at 300 K and a net doping of 10¹⁷ per cm³, in mₑ (BoltzTraP2; the conductivity mass is the harmonic mean of three perpendicular axes; k and [u v w], a lattice direction within 8°, refer to the cell that was run, which may be oblique and unlike the conventional one, and directions in round brackets are Cartesian in its frame; ± is the largest change with a tenth of the k-points left out)
| State | Carriers | Edge at k | Valleys there, with spin | Band's width (eV) | Conductivity mass | Lightest | Heaviest | Density-of-states mass |
| --- | --- | --- | --- | --- | --- | --- | --- | --- |
| S72 | holes | (0, 0.167, 0), in a valley that is flat to 6 meV as far as (0, 0, 0) | 1 | 0.22 | 4.37 ± 0.20 | 3.2 along (0.95, 0.28, −0.12) | 5.7 along (−0.21, 0.90, 0.38) | 3.6 |
| S72 | electrons | (−0.217, −0.433, 0.25) | 2 | 0.08 | 12.8 ± 0.5 | 6.2 along [0 1 0] | over 30 along [−1 −1 2] | 6.8 |

The undoped crystal, with the gap for atoms at rest as these bands have it
| State | T (K) | Gap (eV) | N_c (per cm³) | N_v (per cm³) | Carriers of each kind (per cm³) |
| --- | --- | --- | --- | --- | --- |
| S72 | 300 | 1.80 | 4.4×10²⁰ | 1.7×10²⁰ | 2.3×10⁵ |
| S72 | 600 | 1.80 | 1.3×10²¹ | 7.3×10²⁰ | 2.8×10¹³ |
| S72 | 900 | 1.80 | 2.3×10²¹ | 1.6×10²¹ | 1.8×10¹⁶ |

No mobility from the Boltzmann equation
For holes and electrons: Moments that heat has disordered would scatter the carriers and change their bands, which this calculation leaves out.

The open shells' filling is the one in which this run settled, from one start. If another filling lies lower, the gap could differ, and the masses by far more than their error bars.

Wall time and hardware
VASP, r²SCAN+U, the density and the bands at 76 k-points, with their fit; 21 atoms; 942 s on 60 CPUs (Intel Xeon)
BoltzTraP2, four fits of the bands with their transport sums; 21 atoms; 27 s on 4 CPUs (AMD EPYC)
BoltzTraP2, one fit with the sums for the Hall factor; 21 atoms; 50 s on 16 CPUs (Intel Xeon @ 2.80GHz)
